# A search under pressure: GdTc4Pt12

DFT here is VASP in r²SCAN+rVV10.

GdPt3 at 20 GPa, as DFT relaxed it:
Pm-3m; a 3.986, b 3.986, c 3.986, α 90.0, β 90.0, γ 90.0
Gd 1a 0.000 0.000 0.000
Pt 3c 0.000 0.500 0.500
Gd has 18 neighbours at 2.82–3.99 Å; Pt has 4 neighbours at 2.82 Å, not counting Pt–Pt bonds of the same length.

VASP's OSZICAR for GdPt3 at 20 GPa, and the stress from its OUTCAR, to which the script adds a correction for the finite basis (the Pulay stress):
       N       E                     dE             d eps       ncg     rms          rms(c)
DAV:   1     0.829900609578E+03    0.82990E+03   -0.49346E+04 10668   0.267E+03
DAV:   2    -0.134772077077E+03   -0.96467E+03   -0.91177E+03  9348   0.740E+02
DAV:   3    -0.233471965588E+03   -0.98700E+02   -0.87040E+02  8436   0.193E+02
DAV:   4    -0.239530834147E+03   -0.60589E+01   -0.59106E+01 10264   0.513E+01
DAV:   5    -0.239952756503E+03   -0.42192E+00   -0.42039E+00 12264   0.101E+01
DAV:   6    -0.239968144186E+03   -0.15388E-01   -0.15383E-01 10288   0.168E+00    0.188E+02
DAV:   7    -0.195725653284E+03    0.44242E+02   -0.15760E+01 10176   0.366E+01    0.116E+02
DAV:   8    -0.196989472941E+03   -0.12638E+01   -0.33968E+00 10144   0.227E+01    0.801E+01
DAV:   9    -0.196783524973E+03    0.20595E+00   -0.17652E+00  9404   0.202E+01    0.450E+01
DAV:  10    -0.197078508564E+03   -0.29498E+00   -0.45627E-01 10264   0.959E+00    0.230E+01
DAV:  11    -0.197109116827E+03   -0.30608E-01   -0.46844E-02 10232   0.292E+00    0.150E+01
DAV:  12    -0.197129988784E+03   -0.20872E-01   -0.55909E-02  8844   0.396E+00    0.929E+00
DAV:  13    -0.197131237381E+03   -0.12486E-02   -0.10139E-02 10272   0.540E-01    0.341E+00
DAV:  14    -0.197131209192E+03    0.28190E-04   -0.10694E-03 10076   0.271E-01    0.205E+00
DAV:  15    -0.197131324038E+03   -0.11485E-03   -0.48287E-04 10140   0.317E-01    0.775E-01
DAV:  16    -0.197131336295E+03   -0.12256E-04   -0.63615E-05 12372   0.736E-02    0.638E-01
DAV:  17    -0.197131335464E+03    0.83075E-06   -0.11878E-05  9692   0.349E-02
   1 F= -.19713134E+03 E0= -.19712355E+03  d E =-.155717E-01  mag=     7.0850
  in kB     193.10179   193.10179   193.10179    -0.00000     0.00000    -0.00000
  external pressure =      193.10 kB  Pullay stress =        0.00 kB

TcPt3 at 20 GPa, as DFT relaxed it:
P4/mmm; a 2.680, b 2.680, c 7.778, α 90.0, β 90.0, γ 90.0
Tc 1a 0.000 0.000 0.000
Pt 2h 0.500 0.500 0.761
Pt 1b 0.000 0.000 0.500
Tc has 12 neighbours at 2.65–2.68 Å; Pt has 12 neighbours at 2.65–2.78 Å.

VASP's OSZICAR for TcPt3 at 20 GPa, and the stress from its OUTCAR, to which the script adds a correction for the finite basis (the Pulay stress):
       N       E                     dE             d eps       ncg     rms          rms(c)
DAV:   1    -0.180050291635E+03   -0.18005E+03   -0.17953E+00 10216   0.109E+01    0.125E+01
DAV:   2    -0.179989050672E+03    0.61241E-01   -0.26942E+00 11312   0.136E+01    0.764E+00
DAV:   3    -0.179738599076E+03    0.25045E+00   -0.13451E+00 11576   0.101E+01    0.481E+00
DAV:   4    -0.179815530825E+03   -0.76932E-01   -0.13702E+00 11904   0.608E+00    0.340E+00
DAV:   5    -0.179659094463E+03    0.15644E+00   -0.68032E-01 11608   0.413E+00    0.812E-01
DAV:   6    -0.179674131293E+03   -0.15037E-01   -0.14304E-02  8944   0.708E-01    0.697E-01
DAV:   7    -0.179673986084E+03    0.14521E-03   -0.12359E-03 10976   0.268E-01    0.252E-01
DAV:   8    -0.179674056894E+03   -0.70810E-04   -0.33434E-04  9296   0.138E-01    0.194E-01
DAV:   9    -0.179674018209E+03    0.38685E-04   -0.71524E-05 11968   0.617E-02    0.317E-02
DAV:  10    -0.179674015910E+03    0.22989E-05   -0.18650E-05 10840   0.314E-02    0.509E-02
DAV:  11    -0.179674017709E+03   -0.17991E-05   -0.37907E-06  7888   0.184E-02    0.985E-03
DAV:  12    -0.179674017270E+03    0.43918E-06   -0.43929E-07  5504   0.672E-03
   1 F= -.17967402E+03 E0= -.17966657E+03  d E =-.149000E-01
  in kB     186.61481   186.61481   189.99949     0.00000    -0.00000     0.00000
  external pressure =      187.74 kB  Pullay stress =        0.00 kB

TcPt2 at 20 GPa, as DFT relaxed it:
Imm2; a 3.790, b 8.132, c 8.124, α 90.0, β 90.0, γ 90.0
Tc 4d 0.000 0.653 0.663
Tc 2a 0.500 0.500 0.809
Pt 2a 0.500 0.500 0.153
Pt 4d 0.500 0.166 0.487
Pt 4d 0.000 0.327 0.321
Pt 2a 0.500 0.500 0.493
Tc has 12 neighbours at 2.48–2.83 Å; Pt has 12 neighbours at 2.57–2.83 Å.

VASP's OSZICAR for TcPt2 at 20 GPa, and the stress from its OUTCAR, to which the script adds a correction for the finite basis (the Pulay stress):
       N       E                     dE             d eps       ncg     rms          rms(c)
DAV:   1    -0.387199560442E+03   -0.38720E+03   -0.58138E+00 28596   0.188E+01    0.191E+01
DAV:   2    -0.392173692716E+03   -0.49741E+01   -0.31633E+01 29604   0.339E+01    0.188E+01
DAV:   3    -0.385349855056E+03    0.68238E+01   -0.11522E+01 29324   0.219E+01    0.497E+00
DAV:   4    -0.385833750688E+03   -0.48390E+00   -0.15166E+00 26372   0.715E+00    0.370E+00
DAV:   5    -0.385748835980E+03    0.84915E-01   -0.35532E-01 28148   0.383E+00    0.208E+00
DAV:   6    -0.385753046952E+03   -0.42110E-02   -0.46390E-02 27868   0.164E+00    0.101E+00
DAV:   7    -0.385751346982E+03    0.17000E-02   -0.92394E-03 25084   0.668E-01    0.324E-01
DAV:   8    -0.385751544203E+03   -0.19722E-03   -0.11036E-03 27052   0.225E-01    0.209E-01
DAV:   9    -0.385751546833E+03   -0.26303E-05   -0.27167E-04 27324   0.110E-01    0.581E-02
DAV:  10    -0.385751544528E+03    0.23055E-05   -0.58428E-05 26100   0.675E-02    0.654E-02
DAV:  11    -0.385751552236E+03   -0.77087E-05   -0.10516E-05 16542   0.263E-02    0.338E-02
DAV:  12    -0.385751552945E+03   -0.70830E-06   -0.23146E-06 10661   0.126E-02
   1 F= -.38575155E+03 E0= -.38573594E+03  d E =-.312174E-01
  in kB     188.42842   188.47163   188.15905     0.00000    -0.00000    -0.00000
  external pressure =      188.35 kB  Pullay stress =        0.00 kB
